# Tests for magnetic moments: TlAgAs3AuO9

The nominal charges in TlAgAs3AuO9 are Tl +1, Ag +1, As +5, Au +1 and O -2.

Our DFT code, spin-polarised r²SCAN, polymorph F1 (state F1-1), seeded moments: parallel (some lines and columns)
Crystal: 60 atoms, lattice volume = 846.195 Å³
Starting moments: Σ|m| = 60 μB on 60 of 60 sites
SCF iter   1: F=-207630.546320 eV  dr2=1.31e2  M=2.511 μB ∫|m|=7.758 μB
SCF iter   2: F=-207695.721939 eV  dr2=3.96e1  M=0.486 μB ∫|m|=5.462 μB
SCF iter  10: F=-207716.355278 eV  dr2=4.97e-4  M=0.000 μB ∫|m|=0.274 μB
SCF iter  19: F=-207716.356798 eV  dr2=1.49e-10  M=0.000 μB ∫|m|=0.000 μB
SCF converged after 19 iterations
Magnetization: 0.0000 μB (300.0000 up, 300.0000 down)
Absolute magnetization: 0.0001 μB (∫|ρ↑−ρ↓|, with the PAW one-centre terms)
E sigma→0 (E₀):  -207716.356798 eV

Our DFT code, spin-polarised r²SCAN, polymorph F1 (state F1-1), seeded moments: opposed 1 (some lines and columns)
Crystal: 60 atoms, lattice volume = 846.195 Å³
Starting moments: Σ|m| = 60 μB on 60 of 60 sites
SCF iter   1: F=-207639.402150 eV  dr2=1.21e2  M=0.597 μB ∫|m|=10.181 μB
SCF iter   2: F=-207697.148483 eV  dr2=3.67e1  M=0.000 μB ∫|m|=7.931 μB
SCF iter  11: F=-207716.356584 eV  dr2=1.66e-4  M=0.000 μB ∫|m|=0.063 μB
SCF iter  20: F=-207716.356798 eV  dr2=1.80e-10  M=0.000 μB ∫|m|=0.000 μB
SCF converged after 20 iterations
Magnetization: 0.0000 μB (300.0000 up, 300.0000 down)
Absolute magnetization: 0.0000 μB (∫|ρ↑−ρ↓|, with the PAW one-centre terms)
E sigma→0 (E₀):  -207716.356798 eV

Our DFT code, spin-polarised r²SCAN, polymorph F1 (state F1-1), seeded moments: opposed 2 (some lines and columns)
Crystal: 60 atoms, lattice volume = 846.195 Å³
Starting moments: Σ|m| = 60 μB on 60 of 60 sites
SCF iter   1: F=-207639.918694 eV  dr2=1.20e2  M=-0.835 μB ∫|m|=9.975 μB
SCF iter   2: F=-207700.614230 eV  dr2=3.16e1  M=0.000 μB ∫|m|=7.695 μB
SCF iter  11: F=-207716.356585 eV  dr2=1.75e-4  M=0.000 μB ∫|m|=0.062 μB
SCF iter  20: F=-207716.356798 eV  dr2=1.49e-10  M=0.000 μB ∫|m|=0.000 μB
SCF converged after 20 iterations
Magnetization: 0.0000 μB (300.0000 up, 300.0000 down)
Absolute magnetization: 0.0000 μB (∫|ρ↑−ρ↓|, with the PAW one-centre terms)
E sigma→0 (E₀):  -207716.356798 eV

Our DFT code, spin-polarised r²SCAN, polymorph F1-8, seeded moments: parallel (some lines and columns)
Crystal: 60 atoms, lattice volume = 849.035 Å³
Starting moments: Σ|m| = 60 μB on 60 of 60 sites
SCF iter   1: F=-207616.994808 eV  dr2=1.45e2  M=3.000 μB ∫|m|=8.139 μB
SCF iter   2: F=-207706.591649 eV  dr2=2.40e1  M=0.000 μB ∫|m|=5.478 μB
SCF iter  10: F=-207716.239325 eV  dr2=4.19e-4  M=0.000 μB ∫|m|=0.272 μB
SCF iter  19: F=-207716.240810 eV  dr2=1.25e-10  M=0.000 μB ∫|m|=0.000 μB
SCF converged after 19 iterations
Magnetization: 0.0000 μB (300.0000 up, 300.0000 down)
Absolute magnetization: 0.0001 μB (∫|ρ↑−ρ↓|, with the PAW one-centre terms)
E sigma→0 (E₀):  -207716.240810 eV

Our DFT code, spin-polarised r²SCAN, polymorph F1-8, seeded moments: opposed 1 (some lines and columns)
Crystal: 60 atoms, lattice volume = 849.035 Å³
Starting moments: Σ|m| = 60 μB on 60 of 60 sites
SCF iter   1: F=-207643.271578 eV  dr2=1.17e2  M=0.244 μB ∫|m|=9.917 μB
SCF iter   2: F=-207694.300184 eV  dr2=3.98e1  M=0.500 μB ∫|m|=8.142 μB
SCF iter  11: F=-207716.240647 eV  dr2=1.43e-4  M=0.000 μB ∫|m|=0.051 μB
SCF iter  20: F=-207716.240810 eV  dr2=2.58e-10  M=0.000 μB ∫|m|=0.000 μB
SCF converged after 20 iterations
Magnetization: 0.0000 μB (300.0000 up, 300.0000 down)
Absolute magnetization: 0.0000 μB (∫|ρ↑−ρ↓|, with the PAW one-centre terms)
E sigma→0 (E₀):  -207716.240810 eV

Our DFT code, spin-polarised r²SCAN, polymorph F1-8, seeded moments: opposed 2 (some lines and columns)
Crystal: 60 atoms, lattice volume = 849.035 Å³
Starting moments: Σ|m| = 60 μB on 60 of 60 sites
SCF iter   1: F=-207635.855587 eV  dr2=1.25e2  M=-0.301 μB ∫|m|=10.057 μB
SCF iter   2: F=-207693.196027 eV  dr2=4.17e1  M=0.500 μB ∫|m|=7.924 μB
SCF iter  11: F=-207716.240607 eV  dr2=1.56e-4  M=0.000 μB ∫|m|=0.063 μB
SCF iter  20: F=-207716.240810 eV  dr2=2.13e-10  M=0.000 μB ∫|m|=0.000 μB
SCF converged after 20 iterations
Magnetization: 0.0000 μB (300.0000 up, 300.0000 down)
Absolute magnetization: 0.0000 μB (∫|ρ↑−ρ↓|, with the PAW one-centre terms)
E sigma→0 (E₀):  -207716.240810 eV

Our DFT code, spin-polarised r²SCAN, polymorph F2 (state F2-10), seeded moments: parallel (some lines and columns)
Crystal: 60 atoms, lattice volume = 851.293 Å³
Starting moments: Σ|m| = 60 μB on 60 of 60 sites
SCF iter   1: F=-207631.476445 eV  dr2=1.30e2  M=2.458 μB ∫|m|=7.790 μB
SCF iter   2: F=-207694.024072 eV  dr2=4.24e1  M=0.500 μB ∫|m|=5.480 μB
SCF iter  10: F=-207716.358616 eV  dr2=6.30e-4  M=0.000 μB ∫|m|=0.283 μB
SCF iter  19: F=-207716.360246 eV  dr2=1.82e-10  M=0.000 μB ∫|m|=0.000 μB
SCF converged after 19 iterations
Magnetization: 0.0000 μB (300.0000 up, 300.0000 down)
Absolute magnetization: 0.0001 μB (∫|ρ↑−ρ↓|, with the PAW one-centre terms)
E sigma→0 (E₀):  -207716.360246 eV

Our DFT code, spin-polarised r²SCAN, polymorph F2 (state F2-10), seeded moments: opposed 1 (some lines and columns)
Crystal: 60 atoms, lattice volume = 851.293 Å³
Starting moments: Σ|m| = 60 μB on 60 of 60 sites
SCF iter   1: F=-207646.914654 eV  dr2=1.13e2  M=-0.000 μB ∫|m|=9.974 μB
SCF iter   2: F=-207704.574824 eV  dr2=2.55e1  M=0.000 μB ∫|m|=7.908 μB
SCF iter  11: F=-207716.359923 eV  dr2=2.42e-4  M=0.000 μB ∫|m|=0.083 μB
SCF iter  20: F=-207716.360246 eV  dr2=1.86e-10  M=0.000 μB ∫|m|=0.000 μB
SCF converged after 20 iterations
Magnetization: 0.0000 μB (300.0000 up, 300.0000 down)
Absolute magnetization: 0.0000 μB (∫|ρ↑−ρ↓|, with the PAW one-centre terms)
E sigma→0 (E₀):  -207716.360246 eV

Our DFT code, spin-polarised r²SCAN, polymorph F2 (state F2-10), seeded moments: opposed 2 (some lines and columns)
Crystal: 60 atoms, lattice volume = 851.293 Å³
Starting moments: Σ|m| = 60 μB on 60 of 60 sites
SCF iter   1: F=-207647.153816 eV  dr2=1.13e2  M=0.000 μB ∫|m|=9.487 μB
SCF iter   2: F=-207704.637911 eV  dr2=2.55e1  M=0.000 μB ∫|m|=7.485 μB
SCF iter  11: F=-207716.359916 eV  dr2=2.42e-4  M=0.000 μB ∫|m|=0.087 μB
SCF iter  20: F=-207716.360246 eV  dr2=1.46e-10  M=0.000 μB ∫|m|=0.000 μB
SCF converged after 20 iterations
Magnetization: 0.0000 μB (300.0000 up, 300.0000 down)
Absolute magnetization: 0.0000 μB (∫|ρ↑−ρ↓|, with the PAW one-centre terms)
E sigma→0 (E₀):  -207716.360246 eV

Our DFT code, spin-polarised r²SCAN, polymorph S1767, seeded moments: parallel (some lines and columns)
Crystal: 15 atoms, lattice volume = 236.152 Å³
Starting moments: Σ|m| = 15 μB on 15 of 15 sites
SCF iter   1: F=-51901.394024 eV  dr2=4.06e1  M=0.753 μB ∫|m|=2.208 μB
SCF iter   2: F=-51920.953403 eV  dr2=1.39e1  M=0.000 μB ∫|m|=1.523 μB
SCF iter  10: F=-51928.084612 eV  dr2=1.27e-4  M=0.000 μB ∫|m|=0.086 μB
SCF iter  19: F=-51928.085132 eV  dr2=4.91e-11  M=0.000 μB ∫|m|=0.000 μB
SCF converged after 19 iterations
Magnetization: 0.0000 μB (75.0000 up, 75.0000 down)
Absolute magnetization: 0.0000 μB (∫|ρ↑−ρ↓|, with the PAW one-centre terms)
E sigma→0 (E₀):  -51928.085132 eV

Our DFT code, spin-polarised r²SCAN, polymorph S1767, seeded moments: opposed 1 (some lines and columns)
Crystal: 15 atoms, lattice volume = 236.152 Å³
Starting moments: Σ|m| = 15 μB on 15 of 15 sites
SCF iter   1: F=-51905.141598 eV  dr2=3.65e1  M=-0.002 μB ∫|m|=2.704 μB
SCF iter   2: F=-51924.187742 eV  dr2=8.21e0  M=0.000 μB ∫|m|=2.093 μB
SCF iter  10: F=-51928.084276 eV  dr2=3.51e-5  M=0.000 μB ∫|m|=0.099 μB
SCF iter  19: F=-51928.085132 eV  dr2=1.45e-11  M=0.000 μB ∫|m|=0.000 μB
SCF converged after 19 iterations
Magnetization: 0.0000 μB (75.0000 up, 75.0000 down)
Absolute magnetization: 0.0000 μB (∫|ρ↑−ρ↓|, with the PAW one-centre terms)
E sigma→0 (E₀):  -51928.085132 eV

Our DFT code, spin-polarised r²SCAN, polymorph S1767, seeded moments: opposed 2 (some lines and columns)
Crystal: 15 atoms, lattice volume = 236.152 Å³
Starting moments: Σ|m| = 15 μB on 15 of 15 sites
SCF iter   1: F=-51902.570725 eV  dr2=3.91e1  M=-0.227 μB ∫|m|=2.723 μB
SCF iter   2: F=-51924.411264 eV  dr2=7.92e0  M=0.000 μB ∫|m|=2.002 μB
SCF iter  10: F=-51928.084141 eV  dr2=3.82e-5  M=0.000 μB ∫|m|=0.108 μB
SCF iter  19: F=-51928.085132 eV  dr2=1.56e-11  M=0.000 μB ∫|m|=0.000 μB
SCF converged after 19 iterations
Magnetization: 0.0000 μB (75.0000 up, 75.0000 down)
Absolute magnetization: 0.0000 μB (∫|ρ↑−ρ↓|, with the PAW one-centre terms)
E sigma→0 (E₀):  -51928.085132 eV

Our DFT code, spin-polarised r²SCAN, polymorph S47, seeded moments: parallel (some lines and columns)
Crystal: 60 atoms, lattice volume = 798.530 Å³
Starting moments: Σ|m| = 60 μB on 60 of 60 sites
SCF iter   1: F=-207556.438266 eV  dr2=2.07e2  M=4.679 μB ∫|m|=9.858 μB
SCF iter   2: F=-207705.257778 eV  dr2=2.44e1  M=0.000 μB ∫|m|=5.472 μB
SCF iter  10: F=-207716.133278 eV  dr2=2.25e-4  M=0.000 μB ∫|m|=0.262 μB
SCF iter  19: F=-207716.134633 eV  dr2=9.06e-11  M=0.000 μB ∫|m|=0.000 μB
SCF converged after 19 iterations
Magnetization: 0.0000 μB (300.0000 up, 300.0000 down)
Absolute magnetization: 0.0000 μB (∫|ρ↑−ρ↓|, with the PAW one-centre terms)
E sigma→0 (E₀):  -207716.134633 eV

Our DFT code, spin-polarised r²SCAN, polymorph S47, seeded moments: opposed 1 (some lines and columns)
Crystal: 60 atoms, lattice volume = 798.530 Å³
Starting moments: Σ|m| = 60 μB on 60 of 60 sites
SCF iter   1: F=-207564.037606 eV  dr2=1.97e2  M=0.046 μB ∫|m|=11.136 μB
SCF iter   2: F=-207692.170212 eV  dr2=4.13e1  M=0.138 μB ∫|m|=7.919 μB
SCF iter  10: F=-207716.130981 eV  dr2=3.41e-3  M=0.000 μB ∫|m|=0.354 μB
SCF iter  19: F=-207716.134633 eV  dr2=1.62e-9  M=0.000 μB ∫|m|=0.000 μB
SCF converged after 19 iterations
Magnetization: 0.0000 μB (300.0000 up, 300.0000 down)
Absolute magnetization: 0.0001 μB (∫|ρ↑−ρ↓|, with the PAW one-centre terms)
E sigma→0 (E₀):  -207716.134633 eV

Our DFT code, spin-polarised r²SCAN, polymorph S47, seeded moments: opposed 2 (some lines and columns)
Crystal: 60 atoms, lattice volume = 798.530 Å³
Starting moments: Σ|m| = 60 μB on 60 of 60 sites
SCF iter   1: F=-207553.131679 eV  dr2=2.09e2  M=-0.560 μB ∫|m|=11.293 μB
SCF iter   2: F=-207692.289309 eV  dr2=4.13e1  M=-0.500 μB ∫|m|=7.811 μB
SCF iter  10: F=-207716.131307 eV  dr2=2.40e-4  M=0.000 μB ∫|m|=0.375 μB
SCF iter  19: F=-207716.134633 eV  dr2=3.10e-10  M=0.000 μB ∫|m|=0.000 μB
SCF converged after 19 iterations
Magnetization: 0.0000 μB (300.0000 up, 300.0000 down)
Absolute magnetization: 0.0001 μB (∫|ρ↑−ρ↓|, with the PAW one-centre terms)
E sigma→0 (E₀):  -207716.134633 eV

Our DFT code, spin-polarised r²SCAN, polymorph S49, seeded moments: parallel (some lines and columns)
Crystal: 60 atoms, lattice volume = 799.549 Å³
Starting moments: Σ|m| = 60 μB on 60 of 60 sites
SCF iter   1: F=-207553.265406 eV  dr2=2.10e2  M=4.723 μB ∫|m|=9.868 μB
SCF iter   2: F=-207705.278682 eV  dr2=2.44e1  M=0.000 μB ∫|m|=5.476 μB
SCF iter  10: F=-207716.126741 eV  dr2=2.31e-4  M=0.000 μB ∫|m|=0.259 μB
SCF iter  19: F=-207716.128060 eV  dr2=9.03e-11  M=0.000 μB ∫|m|=0.000 μB
SCF converged after 19 iterations
Magnetization: 0.0000 μB (300.0000 up, 300.0000 down)
Absolute magnetization: 0.0000 μB (∫|ρ↑−ρ↓|, with the PAW one-centre terms)
E sigma→0 (E₀):  -207716.128060 eV

Our DFT code, spin-polarised r²SCAN, polymorph S49, seeded moments: opposed 1 (some lines and columns)
Crystal: 60 atoms, lattice volume = 799.549 Å³
Starting moments: Σ|m| = 60 μB on 60 of 60 sites
SCF iter   1: F=-207562.516125 eV  dr2=1.99e2  M=1.228 μB ∫|m|=10.801 μB
SCF iter   2: F=-207691.981417 eV  dr2=4.14e1  M=0.397 μB ∫|m|=7.937 μB
SCF iter  10: F=-207716.124911 eV  dr2=2.22e-4  M=0.000 μB ∫|m|=0.364 μB
SCF iter  19: F=-207716.128060 eV  dr2=2.72e-10  M=0.000 μB ∫|m|=0.000 μB
SCF converged after 19 iterations
Magnetization: 0.0000 μB (300.0000 up, 300.0000 down)
Absolute magnetization: 0.0001 μB (∫|ρ↑−ρ↓|, with the PAW one-centre terms)
E sigma→0 (E₀):  -207716.128060 eV

Our DFT code, spin-polarised r²SCAN, polymorph S49, seeded moments: opposed 2 (some lines and columns)
Crystal: 60 atoms, lattice volume = 799.549 Å³
Starting moments: Σ|m| = 60 μB on 60 of 60 sites
SCF iter   1: F=-207559.595699 eV  dr2=2.02e2  M=0.431 μB ∫|m|=10.965 μB
SCF iter   2: F=-207691.868440 eV  dr2=4.17e1  M=0.500 μB ∫|m|=7.809 μB
SCF iter  10: F=-207716.125127 eV  dr2=1.70e-3  M=0.000 μB ∫|m|=0.310 μB
SCF iter  19: F=-207716.128060 eV  dr2=5.46e-10  M=0.000 μB ∫|m|=0.000 μB
SCF converged after 19 iterations
Magnetization: 0.0000 μB (300.0000 up, 300.0000 down)
Absolute magnetization: 0.0001 μB (∫|ρ↑−ρ↓|, with the PAW one-centre terms)
E sigma→0 (E₀):  -207716.128060 eV

Our DFT code, spin-polarised r²SCAN, polymorph S50, seeded moments: parallel (some lines and columns)
Crystal: 60 atoms, lattice volume = 799.112 Å³
Starting moments: Σ|m| = 60 μB on 60 of 60 sites
SCF iter   1: F=-207557.120324 eV  dr2=2.06e2  M=4.563 μB ∫|m|=9.840 μB
SCF iter   2: F=-207705.418951 eV  dr2=2.42e1  M=0.000 μB ∫|m|=5.473 μB
SCF iter  10: F=-207716.124003 eV  dr2=2.23e-4  M=0.000 μB ∫|m|=0.261 μB
SCF iter  19: F=-207716.125339 eV  dr2=8.65e-11  M=0.000 μB ∫|m|=0.000 μB
SCF converged after 19 iterations
Magnetization: 0.0000 μB (300.0000 up, 300.0000 down)
Absolute magnetization: 0.0000 μB (∫|ρ↑−ρ↓|, with the PAW one-centre terms)
E sigma→0 (E₀):  -207716.125339 eV

Our DFT code, spin-polarised r²SCAN, polymorph S50, seeded moments: opposed 1 (some lines and columns)
Crystal: 60 atoms, lattice volume = 799.112 Å³
Starting moments: Σ|m| = 60 μB on 60 of 60 sites
SCF iter   1: F=-207554.359155 eV  dr2=2.07e2  M=0.005 μB ∫|m|=11.729 μB
SCF iter   2: F=-207696.037130 eV  dr2=3.63e1  M=0.073 μB ∫|m|=8.029 μB
SCF iter  10: F=-207716.121492 eV  dr2=1.84e-3  M=0.000 μB ∫|m|=0.373 μB
SCF iter  19: F=-207716.125338 eV  dr2=1.01e-9  M=0.000 μB ∫|m|=0.000 μB
SCF converged after 19 iterations
Magnetization: 0.0000 μB (300.0000 up, 300.0000 down)
Absolute magnetization: 0.0001 μB (∫|ρ↑−ρ↓|, with the PAW one-centre terms)
E sigma→0 (E₀):  -207716.125338 eV

Our DFT code, spin-polarised r²SCAN, polymorph S50, seeded moments: opposed 2 (some lines and columns)
Crystal: 60 atoms, lattice volume = 799.112 Å³
Starting moments: Σ|m| = 60 μB on 60 of 60 sites
SCF iter   1: F=-207560.839121 eV  dr2=2.01e2  M=1.474 μB ∫|m|=10.698 μB
SCF iter   2: F=-207704.268709 eV  dr2=2.46e1  M=0.000 μB ∫|m|=7.483 μB
SCF iter  10: F=-207716.123674 eV  dr2=3.36e-4  M=0.000 μB ∫|m|=0.249 μB
SCF iter  19: F=-207716.125338 eV  dr2=1.52e-10  M=0.000 μB ∫|m|=0.000 μB
SCF converged after 19 iterations
Magnetization: 0.0000 μB (300.0000 up, 300.0000 down)
Absolute magnetization: 0.0001 μB (∫|ρ↑−ρ↓|, with the PAW one-centre terms)
E sigma→0 (E₀):  -207716.125338 eV

Our DFT code, spin-polarised r²SCAN, polymorph S61, seeded moments: parallel (some lines and columns)
Crystal: 60 atoms, lattice volume = 799.332 Å³
Starting moments: Σ|m| = 60 μB on 60 of 60 sites
SCF iter   1: F=-207557.871225 eV  dr2=2.05e2  M=4.591 μB ∫|m|=9.815 μB
SCF iter   2: F=-207705.459307 eV  dr2=2.41e1  M=0.000 μB ∫|m|=5.476 μB
SCF iter  10: F=-207716.090693 eV  dr2=2.24e-4  M=0.000 μB ∫|m|=0.261 μB
SCF iter  19: F=-207716.092030 eV  dr2=9.00e-11  M=0.000 μB ∫|m|=0.000 μB
SCF converged after 19 iterations
Magnetization: 0.0000 μB (300.0000 up, 300.0000 down)
Absolute magnetization: 0.0000 μB (∫|ρ↑−ρ↓|, with the PAW one-centre terms)
E sigma→0 (E₀):  -207716.092030 eV

Our DFT code, spin-polarised r²SCAN, polymorph S61, seeded moments: opposed 1 (some lines and columns)
Crystal: 60 atoms, lattice volume = 799.332 Å³
Starting moments: Σ|m| = 60 μB on 60 of 60 sites
SCF iter   1: F=-207563.315863 eV  dr2=1.98e2  M=-0.064 μB ∫|m|=11.181 μB
SCF iter   2: F=-207692.062697 eV  dr2=4.13e1  M=0.229 μB ∫|m|=7.965 μB
SCF iter  10: F=-207716.088775 eV  dr2=2.97e-3  M=0.000 μB ∫|m|=0.346 μB
SCF iter  19: F=-207716.092030 eV  dr2=1.29e-9  M=0.000 μB ∫|m|=0.000 μB
SCF converged after 19 iterations
Magnetization: 0.0000 μB (300.0000 up, 300.0000 down)
Absolute magnetization: 0.0001 μB (∫|ρ↑−ρ↓|, with the PAW one-centre terms)
E sigma→0 (E₀):  -207716.092030 eV

Our DFT code, spin-polarised r²SCAN, polymorph S61, seeded moments: opposed 2 (some lines and columns)
Crystal: 60 atoms, lattice volume = 799.332 Å³
Starting moments: Σ|m| = 60 μB on 60 of 60 sites
SCF iter   1: F=-207557.231439 eV  dr2=2.04e2  M=0.741 μB ∫|m|=11.226 μB
SCF iter   2: F=-207691.854841 eV  dr2=4.18e1  M=0.500 μB ∫|m|=7.813 μB
SCF iter  10: F=-207716.088721 eV  dr2=2.47e-4  M=0.000 μB ∫|m|=0.373 μB
SCF iter  19: F=-207716.092030 eV  dr2=3.14e-10  M=0.000 μB ∫|m|=0.000 μB
SCF converged after 19 iterations
Magnetization: 0.0000 μB (300.0000 up, 300.0000 down)
Absolute magnetization: 0.0001 μB (∫|ρ↑−ρ↓|, with the PAW one-centre terms)
E sigma→0 (E₀):  -207716.092030 eV
